# Searches of neighbouring compositions: Mg5Sb4S2O9

DFT here is VASP in r²SCAN+rVV10. “The potential” is a learned interatomic potential.

Mg2Sb2SO4, as DFT relaxed it:
P-1; a 5.646, b 7.621, c 13.955, α 103.0, β 93.4, γ 94.8
Mg 2i 0.624 0.508 0.409
Mg 2i 0.890 0.523 0.663
Mg 2i 0.137 0.519 0.912
Mg 2i 0.382 0.505 0.162
Sb 2i 0.803 0.174 0.468
Sb 2i 0.097 0.201 0.729
Sb 2i 0.320 0.169 0.992
Sb 2i 0.540 0.153 0.231
S 2i 0.400 0.041 0.380
S 2i 0.861 0.953 0.872
O 2i 0.850 0.305 0.360
O 2i 0.680 0.407 0.536
O 2i 0.128 0.325 0.620
O 2i 0.420 0.393 0.282
O 2i 0.344 0.323 0.834
O 2i 0.166 0.399 0.028
O 2i 0.585 0.306 0.091
O 2i 0.915 0.409 0.785
Mg has 5 O at 1.93–2.12 Å; Sb has 3 S/O at 1.98–2.58 Å.

The relaxation of Mg2Sb2SO4 on the coarser k-mesh, printed by the script:
step   energy/eV  volume/Å³  force/(eV/Å)  pressure/GPa  cycles
   1  -426.67655    588.357        0.6331         1.113      10
   2   -426.6772    579.699        0.6415         1.571      11
   3   -426.7477    584.551        0.0586         0.092      11
   4  -426.74976    583.788        0.0197        -0.047      10
   5  -426.74966    581.195        0.0293         0.034      12

VASP's OSZICAR for Mg2Sb2SO4, on the final 4×3×2 k-mesh:
       N       E                     dE             d eps       ncg     rms          rms(c)
DAV:   1    -0.427846429596E+03   -0.42785E+03   -0.20737E+01  8288   0.476E+01    0.678E+00
DAV:   2    -0.426792945939E+03    0.10535E+01   -0.32638E+00  9000   0.219E+01    0.203E+00
DAV:   3    -0.426756982797E+03    0.35963E-01   -0.11859E+00  9360   0.844E+00    0.143E+00
DAV:   4    -0.426741476629E+03    0.15506E-01   -0.96885E-02  9096   0.470E+00    0.860E-01
DAV:   5    -0.426734798242E+03    0.66784E-02   -0.45852E-02  9256   0.219E+00    0.203E-01
DAV:   6    -0.426735065000E+03   -0.26676E-03   -0.79283E-03  9392   0.112E+00    0.118E-01
DAV:   7    -0.426735044984E+03    0.20016E-04   -0.99704E-04  9304   0.341E-01    0.726E-02
DAV:   8    -0.426735006859E+03    0.38125E-04   -0.10840E-04  6424   0.203E-01    0.191E-02
DAV:   9    -0.426734998590E+03    0.82691E-05   -0.12353E-04  6272   0.121E-01    0.149E-02
DAV:  10    -0.426734998767E+03   -0.17730E-06   -0.11474E-05  4080   0.835E-02
   1 F= -.42673500E+03 E0= -.42673500E+03  d E =-.218333E-29

Mg3Sb2SO5, as DFT relaxed it:
P-1; a 5.266, b 7.896, c 9.319, α 114.8, β 90.6, γ 93.1
Mg 2i 0.561 0.118 0.363
Mg 1d 0.500 0.000 0.000
Mg 2i 0.998 0.965 0.145
Mg 1b 0.000 0.000 0.500
Sb 2i 0.012 0.367 0.233
Sb 2i 0.488 0.715 0.226
S 2i 0.192 0.307 0.448
O 2i 0.732 0.177 0.200
O 2i 0.318 0.844 0.422
O 2i 0.350 0.891 0.151
O 2i 0.180 0.160 0.064
O 2i 0.798 0.888 0.293
Mg has 5 or 6 S/O at 1.98–2.81 Å; Sb has 3 S/O at 1.94–2.44 Å.

The relaxation of Mg3Sb2SO5 on the coarser k-mesh, printed by the script:
step   energy/eV  volume/Å³  force/(eV/Å)  pressure/GPa  cycles
   1   -244.1131    354.701         0.688         0.986      10
   2  -244.11676    347.632        0.6168         1.268      12
   3  -244.15001    351.171         0.044          0.03      11
   4  -244.15075    350.981        0.0182        -0.026      11

VASP's OSZICAR for Mg3Sb2SO5, on the final 5×3×3 k-mesh:
       N       E                     dE             d eps       ncg     rms          rms(c)
DAV:   1    -0.244922348392E+03   -0.24492E+03   -0.79209E+00  8952   0.411E+01    0.551E+00
DAV:   2    -0.244126477321E+03    0.79587E+00   -0.18276E+00  8640   0.304E+01    0.140E+00
DAV:   3    -0.244158694518E+03   -0.32217E-01   -0.69096E-01  9200   0.713E+00    0.122E+00
DAV:   4    -0.244150967355E+03    0.77272E-02   -0.47927E-02  8992   0.286E+00    0.859E-01
DAV:   5    -0.244153073614E+03   -0.21063E-02   -0.74809E-03  9080   0.158E+00    0.302E-01
DAV:   6    -0.244151769107E+03    0.13045E-02   -0.73363E-03  8952   0.152E+00    0.696E-02
DAV:   7    -0.244151793158E+03   -0.24050E-04   -0.11122E-03  8648   0.228E-01    0.626E-02
DAV:   8    -0.244151806502E+03   -0.13344E-04   -0.41793E-05  6184   0.117E-01    0.551E-02
DAV:   9    -0.244151732436E+03    0.74066E-04   -0.22718E-04  7024   0.204E-01    0.183E-02
DAV:  10    -0.244151743970E+03   -0.11535E-04   -0.29162E-05  4984   0.627E-02    0.567E-03
DAV:  11    -0.244151742793E+03    0.11779E-05   -0.53830E-06  3896   0.629E-02
   1 F= -.24415174E+03 E0= -.24415174E+03  d E =-.892133E-20

Sb2S3, as DFT relaxed it:
Pnma; a 11.474, b 3.845, c 11.195, α 90.0, β 90.0, γ 90.0
Sb 4c 0.852 0.750 0.465
Sb 4c 0.971 0.250 0.173
S 4c 0.876 0.750 0.061
S 4c 0.049 0.750 0.377
S 4c 0.295 0.250 0.191
Sb has 3 or 5 S at 2.47–2.84 Å.

The relaxation of Sb2S3 on the coarser k-mesh, printed by the script:
step   energy/eV  volume/Å³  force/(eV/Å)  pressure/GPa  cycles
   1  -302.89899    516.217        0.0794        -0.711       8
   2   -302.9469    505.945         0.094        -0.321      10
   3  -302.97029    494.394        0.0212         0.026      11
   4  -302.97078    493.899        0.0086          0.08       9

VASP's OSZICAR for Sb2S3, on the final 6×2×2 k-mesh:
       N       E                     dE             d eps       ncg     rms          rms(c)
DAV:   1    -0.302956865319E+03   -0.30296E+03   -0.66050E+00  7176   0.140E+01    0.320E+00
DAV:   2    -0.302944603654E+03    0.12262E-01   -0.37219E-01  7192   0.819E+00    0.230E+00
DAV:   3    -0.302962773516E+03   -0.18170E-01   -0.14067E-01  7824   0.244E+00    0.615E-01
DAV:   4    -0.302960375871E+03    0.23976E-02   -0.20345E-02  7288   0.198E+00    0.252E-01
DAV:   5    -0.302960318124E+03    0.57747E-04   -0.30772E-03  7264   0.586E-01    0.871E-02
DAV:   6    -0.302960334243E+03   -0.16120E-04   -0.38176E-04  7048   0.303E-01    0.484E-02
DAV:   7    -0.302960299722E+03    0.34521E-04   -0.49717E-05  4616   0.115E-01    0.171E-02
DAV:   8    -0.302960325215E+03   -0.25493E-04   -0.54852E-06  3304   0.655E-02    0.694E-03
DAV:   9    -0.302960315365E+03    0.98498E-05   -0.39006E-06  3232   0.475E-02    0.420E-03
DAV:  10    -0.302960320280E+03   -0.49145E-05   -0.31818E-06  3016   0.442E-02
   1 F= -.30296032E+03 E0= -.30296032E+03  d E =-.149772E-27

The lowest states of the two searches for Mg8Sb6S3O14, in the potential:
group  atoms  Å³/atom  meV/atom
P1        31    16.79       0.0
P1        31    16.97       6.9
P1        31    17.05       7.4
P1        62    16.97       9.0
P1        31    17.21      10.3
P1        62    16.68      10.9
P1        31    15.53      33.5
P1        62    16.23      37.3
P1        31    15.39      37.8
P1        62    15.99      38.9
P1        62    16.02      40.1
P1        62    16.44      40.9

The lowest of them:
P1; a 8.582, b 8.725, c 8.962, α 114.5, β 100.4, γ 111.9
Mg 0.203 0.738 0.343
Mg 0.610 0.758 0.430
Mg 0.505 0.110 0.748
Mg 0.863 0.336 0.774
Mg 0.430 0.224 0.446
Mg 0.450 0.818 0.152
Mg 0.769 0.439 0.149
Mg 0.205 0.505 0.726
Sb 0.572 0.516 0.834
Sb 0.061 0.817 0.065
Sb 0.950 0.034 0.425
Sb 0.318 0.382 0.051
Sb 0.743 0.992 0.881
Sb 0.070 0.825 0.655
S 0.545 0.413 0.301
S 0.464 0.926 0.931
S 0.021 0.511 0.442
O 0.070 0.605 0.883
O 0.361 0.397 0.617
O 0.386 0.559 0.950
O 0.803 0.259 0.950
O 0.886 0.848 0.510
O 0.525 0.355 0.949
O 0.307 0.941 0.257
O 0.000 0.248 0.647
O 0.618 0.297 0.668
O 0.963 0.673 0.176
O 0.251 0.953 0.580
O 0.354 0.632 0.248
O 0.690 0.918 0.318
O 0.606 0.928 0.646
Mg has 4 to 6 S/O at 1.91–2.78 Å; Sb has 3 or 4 S/O at 1.91–2.53 Å.

The lowest states of the two searches for Mg7Sb6S3O13, in the potential:
group  atoms  Å³/atom  meV/atom
P1        58    16.84       0.0
P1        58    17.09       0.8
P1        58    18.00       1.0
P1        58    18.11       1.1
P1        58    16.86       1.7
P1        58    17.76       1.8
P1        58    16.64       2.4
P1        58    17.13       2.5
P1        58    16.55       2.9
P1        58    18.19       3.7
P1        58    17.98       4.1
P1        58    18.00       4.7

The lowest of them:
P1; a 8.962, b 10.516, c 10.593, α 88.8, β 89.3, γ 78.1
Mg 0.701 0.499 0.278
Mg 0.284 0.533 0.809
Mg 0.487 0.835 0.197
Mg 0.534 0.127 0.703
Mg 0.643 0.439 0.738
Mg 0.353 0.552 0.247
Mg 0.461 0.379 0.522
Mg 0.544 0.615 0.033
Mg 0.421 0.117 0.981
Mg 0.620 0.891 0.529
Mg 0.825 0.628 0.551
Mg 0.186 0.368 0.051
Mg 0.786 0.752 0.301
Mg 0.200 0.248 0.798
Sb 0.620 0.068 0.249
Sb 0.310 0.912 0.787
Sb 0.170 0.742 0.047
Sb 0.805 0.255 0.518
Sb 0.391 0.674 0.551
Sb 0.608 0.324 0.037
Sb 0.032 0.086 0.994
Sb 0.958 0.933 0.467
Sb 0.060 0.435 0.333
Sb 0.927 0.557 0.842
Sb 0.261 0.143 0.511
Sb 0.756 0.943 0.852
S 0.394 0.231 0.339
S 0.562 0.800 0.879
S 0.930 0.327 0.189
S 0.053 0.692 0.715
S 0.968 0.896 0.243
S 0.999 0.120 0.767
O 0.874 0.568 0.370
O 0.128 0.428 0.864
O 0.425 0.009 0.574
O 0.625 0.109 0.888
O 0.329 0.636 0.946
O 0.663 0.379 0.420
O 0.702 0.968 0.679
O 0.488 0.008 0.125
O 0.203 0.918 0.967
O 0.776 0.084 0.453
O 0.632 0.461 0.918
O 0.377 0.546 0.425
O 0.537 0.465 0.159
O 0.437 0.522 0.672
O 0.330 0.732 0.173
O 0.635 0.276 0.643
O 0.831 0.498 0.693
O 0.168 0.502 0.188
O 0.358 0.080 0.812
O 0.597 0.907 0.338
O 0.835 0.803 0.482
O 0.186 0.189 0.997
O 0.402 0.315 0.985
O 0.598 0.699 0.534
O 0.652 0.679 0.187
O 0.319 0.269 0.630
Mg has 4 to 6 S/O at 1.90–2.82 Å; Sb has 3 S/O at 1.91–2.56 Å.

The lowest states of the two searches for Mg3Sb2SO5, in the potential:
group  atoms  Å³/atom  meV/atom
P-1       22    16.12       0.0
P-1       22    16.31       1.0
P-1       22    16.30       1.0
P1        22    16.90       1.4
P1        22    16.90       1.4
P1        22    16.53       2.1
P1        22    16.51       2.1
P1        22    16.92       2.2
P1        22    16.92       2.2
P-1       22    15.85       3.0
P-1       22    16.25       3.3
Cc        22    15.75       4.0

The lowest of them:
P-1; a 5.255, b 7.982, c 9.326, α 114.7, β 90.8, γ 93.0
Mg 2i 0.561 0.119 0.363
Mg 1d 0.500 0.000 0.000
Mg 2i 0.997 0.964 0.146
Mg 1b 0.000 0.000 0.500
Sb 2i 0.014 0.361 0.232
Sb 2i 0.487 0.721 0.228
S 2i 0.190 0.304 0.447
O 2i 0.733 0.175 0.200
O 2i 0.318 0.845 0.423
O 2i 0.350 0.892 0.152
O 2i 0.180 0.158 0.064
O 2i 0.798 0.889 0.293
Mg has 5 or 6 S/O at 1.97–2.81 Å; Sb has 3 S/O at 1.92–2.41 Å.

The lowest states of the two searches for Mg2Sb2SO4, in the potential:
group  atoms  Å³/atom  meV/atom
P-1       36    16.34       0.0
P1        36    15.91       5.0
P-1       18    16.06       5.5
P-1       18    15.92       5.6
P-1       18    15.92       5.6
P-1       54    15.93       7.4
C2        27    15.63       8.5
P-1       54    15.97       9.3
C2         9    15.57      11.1
C2/c      18    15.72      14.4
P1        18    15.48      16.7
P1        27    15.71      17.7

The lowest of them:
P-1; a 5.650, b 7.708, c 13.950, α 103.1, β 93.6, γ 94.0
Mg 2i 0.625 0.507 0.409
Mg 2i 0.889 0.525 0.663
Mg 2i 0.138 0.521 0.913
Mg 2i 0.382 0.503 0.162
Sb 2i 0.803 0.178 0.468
Sb 2i 0.100 0.209 0.729
Sb 2i 0.322 0.173 0.994
Sb 2i 0.536 0.152 0.232
S 2i 0.405 0.048 0.380
S 2i 0.854 0.946 0.871
O 2i 0.857 0.306 0.363
O 2i 0.678 0.406 0.537
O 2i 0.132 0.330 0.621
O 2i 0.422 0.391 0.282
O 2i 0.346 0.326 0.833
O 2i 0.165 0.397 0.027
O 2i 0.585 0.306 0.087
O 2i 0.915 0.412 0.786
Mg has 5 O at 1.93–2.14 Å; Sb has 3 S/O at 1.95–2.52 Å.

The lowest states of the two searches for Mg8Sb6S4O13, in the potential:
group  atoms  Å³/atom  meV/atom
P1        31    16.23       0.0
P1        31    16.96       5.1
P1        62    16.88       8.1
P1        31    16.55       8.3
P1        31    17.31       9.2
P1        31    16.50       9.4
P1        62    16.15      11.7
P1        62    16.57      14.1
P1        62    16.72      14.5
P1        62    17.58      16.3
P1        62    16.43      16.4
P1        62    17.65      17.5

The lowest of them:
P1; a 5.510, b 10.215, c 10.353, α 63.3, β 75.5, γ 80.4
Mg 0.141 0.634 0.422
Mg 0.774 0.570 0.314
Mg 0.241 0.349 0.750
Mg 0.467 0.650 0.592
Mg 0.546 0.883 0.240
Mg 0.762 0.308 0.638
Mg 0.209 0.033 0.019
Mg 0.768 0.022 0.919
Sb 0.946 0.639 0.786
Sb 0.306 0.309 0.423
Sb 0.628 0.314 0.929
Sb 0.903 0.073 0.278
Sb 0.328 0.719 0.045
Sb 0.257 0.962 0.695
S 0.579 0.462 0.206
S 0.103 0.432 0.980
S 0.812 0.832 0.469
S 0.844 0.047 0.652
O 0.125 0.563 0.643
O 0.595 0.455 0.724
O 0.999 0.437 0.456
O 0.825 0.028 0.121
O 0.462 0.179 0.886
O 0.509 0.866 0.056
O 0.442 0.330 0.567
O 0.490 0.679 0.385
O 0.063 0.698 0.214
O 0.252 0.028 0.212
O 0.250 0.760 0.715
O 0.937 0.232 0.822
O 0.125 0.921 0.910
Mg has 4 to 6 S/O at 1.96–2.76 Å; Sb has 3 or 4 S/O at 1.92–2.75 Å.

The lowest states of the two searches for Mg7Sb6S2O14, in the potential:
group  atoms  Å³/atom  meV/atom
P1        29    16.17       0.0
P1        29    16.12       0.6
P1        58    16.33       2.6
P1        29    16.08       3.9
P1        58    16.19       4.1
P1        29    16.37       7.4
P1        58    15.86      18.5
P1        58    16.25      25.7
P1        58    16.68      26.4
P1        58    15.54      26.8
P1        58    16.26      28.2
P1        58    15.93      28.3

The lowest of them:
P1; a 7.180, b 8.094, c 9.120, α 67.3, β 86.0, γ 73.7
Mg 0.887 0.618 0.294
Mg 0.894 0.160 0.343
Mg 0.180 0.401 0.718
Mg 0.143 0.879 0.656
Mg 0.048 0.016 0.997
Mg 0.446 0.996 0.845
Mg 0.627 0.062 0.185
Sb 0.311 0.217 0.454
Sb 0.807 0.265 0.655
Sb 0.209 0.722 0.373
Sb 0.678 0.833 0.533
Sb 0.306 0.587 0.971
Sb 0.854 0.439 0.008
S 0.331 0.145 0.038
S 0.799 0.951 0.826
O 0.247 0.864 0.875
O 0.229 0.603 0.763
O 0.845 0.175 0.112
O 0.583 0.563 0.931
O 0.979 0.269 0.806
O 0.385 0.937 0.548
O 0.671 0.801 0.333
O 0.056 0.783 0.182
O 0.076 0.525 0.484
O 0.638 0.104 0.402
O 0.380 0.222 0.651
O 0.023 0.890 0.454
O 0.027 0.164 0.537
O 0.846 0.434 0.226
Mg has 4 to 6 S/O at 1.92–2.74 Å; Sb has 3 S/O at 1.92–2.44 Å.
